# Phonons of Sc2O3 in DFT: Th4Sc2Pd2O13

Calculated with VASP (r²SCAN+rVV10) and phonopy.

## The displacements

| Run | Atom | Displacement (Å) | Energy above the undisplaced cell (meV) | Restoring force over displacement (eV/Å²) | Electronic steps |
| --- | --- | --- | --- | --- | --- |
| 1 | O 1 | 0.0000 0.0000 0.0200 | 3.49 | 10.955 | 12 |
| 2 | O 1 | 0.0000 0.0200 0.0000 | 3.26 | 11.424 | 12 |
| 3 | O 1 | −0.0200 0.0000 0.0000 | 3.83 | 14.776 | 12 |
| 4 | Sc 49 | 0.0000 0.0000 0.0200 | 3.87 | 15.506 | 12 |
| 5 | Sc 57 | 0.0000 0.0141 0.0141 | 4.29 | 17.219 | 12 |
| 6 | Sc 57 | −0.0200 0.0000 0.0000 | 3.98 | 16.064 | 12 |
| 7 | O 1 | 0.0000 0.0000 −0.0200 | 2.38 | 10.722 | 12 |
| 8 | O 1 | 0.0000 −0.0200 0.0000 | 2.78 | 11.150 | 12 |
| 9 | O 1 | 0.0200 0.0000 0.0000 | 3.61 | 14.812 | 12 |
| 10 | Sc 57 | 0.0000 −0.0141 −0.0141 | 4.12 | 17.171 | 12 |
| 11 | Sc 49 | 0.0000 0.0000 −0.0200 | 3.86 | 15.504 | 12 |
| 12 | Sc 57 | 0.0200 0.0000 0.0000 | 3.97 | 16.069 | 12 |

## The run that the report quotes

```
DAV:   6    -0.102448290975E+04    0.51902E-02   -0.68508E-02  1376   0.724E-01    0.146E-01
DAV:   7    -0.102448309888E+04   -0.18913E-03   -0.56419E-03  1320   0.361E-01    0.802E-02
DAV:   8    -0.102448311563E+04   -0.16750E-04   -0.52985E-04  1504   0.947E-02    0.994E-02
DAV:   9    -0.102448297198E+04    0.14365E-03   -0.18283E-04  1272   0.521E-02    0.673E-02
DAV:  10    -0.102448287486E+04    0.97127E-04   -0.38167E-04  1344   0.574E-02    0.205E-02
DAV:  11    -0.102448286495E+04    0.99111E-05   -0.96944E-05  1296   0.317E-02    0.514E-03
DAV:  12    -0.102448286611E+04   -0.11621E-05   -0.30090E-06   624   0.136E-02
   1 F= -.10244829E+04 E0= -.10244829E+04  d E =-.317522E-21
```

```
  FREE ENERGIE OF THE ION-ELECTRON SYSTEM (eV)
  ---------------------------------------------------
  free  energy   TOTEN  =     -1024.48286611 eV

  energy  without entropy=    -1024.48286611  energy(sigma->0) =    -1024.48286611
 POSITION                                       TOTAL-FORCE (eV/Angst)
 -----------------------------------------------------------------------------------
     -6.07229      5.96808      3.38883         0.007620     -0.003418     -0.026644
     -1.16691      1.06270      8.29421        -0.003684     -0.008307     -0.022179
     -8.74804      1.51655      6.07228         0.029905      0.028319     -0.003342
     -3.84266      6.42192      1.16691        -0.014886      0.027569     -0.005711
     -8.29420      3.73846      3.84266         0.036879      0.015928      0.008121
     -3.38883      8.64384      8.74804         0.022741      0.008091      0.008134
     -5.96808      1.51655      3.73846         0.056083      0.028319      0.006780
     -1.06271      6.42192      8.64384         0.008885      0.026770      0.006391
     -6.42192      6.07229      8.74804        -0.022698     -0.008011      0.015025
     -1.51655      1.16691      3.84267        -0.043454     -0.006960      0.009760
     -3.84267      3.38883      3.73846        -0.022812     -0.032870      0.011145
     -8.74804      8.29421      8.64383        -0.008475     -0.030754      0.016340
     -6.42191      3.73846      5.96808        -0.018142     -0.003944     -0.014531
     -1.51654      8.64383      1.06270        -0.032526      0.003958     -0.014485
     -8.29420      6.07228      1.06271         0.032251     -0.004026     -0.008505
     -3.38883      1.16691      5.96808         0.011426     -0.005113     -0.013852
     -1.06270      3.38882      6.07229         0.000901     -0.021478     -0.000974
     -5.96808      8.29420      1.16691         0.015228     -0.023434      0.004185
     -6.07228      3.84266      1.51655         0.010631      0.011207      0.028824
     -1.16691      8.74804      6.42192        -0.008599      0.007404      0.028091
     -3.73846      8.74804      3.38882        -0.019875      0.015450     -0.026334
     -8.64383      3.84267      8.29420        -0.000907      0.011709     -0.025595
     -3.73846      1.06271      1.51655        -0.015098     -0.014575      0.032223
     -8.64384      5.96808      6.42192        -0.003820     -0.019554      0.027696
     -8.64383      8.74804      1.51654         0.001865      0.003787      0.023238
     -3.73846      3.84267      6.42191        -0.012410      0.006771      0.024422
     -5.96808      3.38883      8.64384         0.016270     -0.028531      0.006259
     -1.06271      8.29420      3.73846        -0.000796     -0.032341      0.002713
     -6.42192      1.16691      1.06271        -0.018994     -0.006433     -0.003977
     -1.51655      6.07228      5.96808        -0.033790     -0.008923     -0.009594
     -8.74804      3.38883      1.16691        -0.007525     -0.025759     -0.005842
     -3.84266      8.29420      6.07228        -0.024618     -0.021910     -0.009389
     -8.29420      8.64383      5.96808         0.063831      0.012338     -0.017808
     -3.38882      3.73846      1.06270         0.024579      0.005539     -0.011033
     -1.06270      1.51654      1.16691         0.005778      0.029609     -0.009314
     -5.96808      6.42191      6.07229         0.018759      0.028377     -0.011268
     -8.29421      1.16691      8.74804         0.036189     -0.005681      0.018617
     -3.38883      6.07229      3.84267         0.021474     -0.003214      0.012805
     -6.42192      8.64384      3.84266         0.010350     -0.002458      0.004169
     -1.51655      3.73846      8.74804        -0.030495      0.006562      0.012443
     -3.84267      1.51655      8.64383        -0.017814      0.024809      0.002558
     -8.74804      6.42192      3.73846        -0.005026      0.025881      0.000704
     -8.64384      1.06271      3.38883         0.040412     -0.012419     -0.020684
     -3.73846      5.96808      8.29420        -0.008083     -0.011373     -0.027518
     -1.16691      5.96808      1.51655         0.003429     -0.011474      0.026938
     -6.07229      1.06270      6.42192         0.055163     -0.008937      0.037235
     -1.16691      3.84266      3.38883        -0.000743      0.015997     -0.029909
     -6.07228      8.74804      8.29420         0.013484      0.019212     -0.031009
     -7.35806      7.35806      2.45269        -0.024355     -0.010994     -0.013258
     -2.45269      2.45269      7.35806         0.013779      0.002787      0.001578
     -7.35806      2.45269      7.35806        -0.049714      0.001987     -0.001617
     -2.45269      7.35806      2.45269         0.011068      0.000974     -0.000898
     -7.35806      2.45269      2.45269        -0.049854     -0.002162     -0.001450
     -2.45269      7.35806      7.35806         0.011123     -0.001024     -0.000881
     -2.45269      2.45269      2.45269         0.013781     -0.002711      0.001524
     -7.35806      7.35806      7.35806        -0.024493      0.011250     -0.013541
     -7.33806      0.35156      4.90537        -0.321379     -0.007757      0.030737
     -2.45269      5.25693      0.00000         0.003793     -0.005489     -0.000960
     -9.45919      4.90537      2.45269        -0.005200     -0.002849      0.003576
     -4.55381      0.00000      7.35806         0.020487     -0.013972      0.025831
     -4.90537      7.35806      4.55381         0.019529     -0.025776      0.009409
      0.00000      2.45269      9.45919         0.000271     -0.003606      0.004113
     -5.25693      4.90537      7.35806         0.005246      0.002942      0.003664
     -0.35156      0.00000      2.45269         0.030913      0.013986      0.025586
     -4.90537      2.45269      0.35156         0.000239      0.003665     -0.007035
      0.00000      7.35806      5.25693         0.019701      0.025672     -0.001554
     -2.45269      4.55381      4.90537         0.010667      0.005574      0.003046
     -7.35806      9.45919      0.00000        -0.014006      0.005516     -0.002341
     -7.35806      4.55381      0.00000        -0.003608      0.005463     -0.001350
     -2.45269      9.45919      4.90537         0.024429      0.005472     -0.002824
     -5.25693      0.00000      2.45269         0.030429     -0.008358     -0.046798
     -0.35156      4.90537      7.35806         0.006962     -0.001182     -0.004290
      0.00000      7.35806      0.35156         0.001749      0.004286     -0.007615
     -4.90537      2.45269      5.25693         0.042531      0.046871      0.004400
     -9.45919      0.00000      7.35806         0.019949      0.007869     -0.046073
     -4.55381      4.90537      2.45269        -0.003541      0.001263     -0.004493
      0.00000      2.45269      4.55381         0.041913     -0.045855      0.015098
     -4.90537      7.35806      9.45919         0.001822     -0.004442      0.003496
     -2.45269      0.35156      0.00000         0.009879     -0.005626     -0.000320
     -7.35806      5.25693      4.90537        -0.012974     -0.005484     -0.000082
 -----------------------------------------------------------------------------------
    total drift:                                0.000219      0.000335     -0.000037
```

## Frequencies at the wave vectors that the supercell holds, in THz

(0.500, 0.500, 0.500): 4.10 4.10 4.28 4.28 4.28 4.78 4.86 4.89 4.89 4.89 5.06 5.06 5.14 5.14 5.14 5.97 5.97 6.04 6.04 6.04 7.35 7.35 7.35 7.54 7.98 7.98 7.98 8.10 8.10 8.10 8.32 8.32 8.32 8.85 9.50 9.50 9.50 9.77 9.77 9.83 9.83 9.83 9.93 10.02 10.02 10.02 10.10 10.10 10.10 10.59 10.59 10.59 10.65 10.65 10.65 10.74 10.74 10.87 10.87 10.97 10.97 10.97 11.15 11.44 11.44 11.44 11.51 11.51 11.74 11.74 11.75 11.75 11.75 12.23 12.32 12.32 12.57 12.77 12.77 12.77 12.98 12.98 12.98 13.26 13.26 13.26 13.74 13.74 13.74 13.90 14.71 14.71 15.08 15.08 15.08 15.47 15.79 15.79 15.79 15.98 15.98 16.05 16.05 16.05 17.02 17.02 17.02 18.56 18.61 18.61 18.61 18.89 18.89 18.89 20.31 20.31 20.31 21.12 21.12 21.12

Further known sources of error: the mesh of k-points or wave vectors.
